# More states and competing phases in DFT: Ti2Si3Se9O

DFT here is VASP in r²SCAN+rVV10.

SiO2, as DFT relaxed it:
P3221; a 4.863, b 4.863, c 5.373, α 90.0, β 90.0, γ 120.0
Si 3a 0.000 0.464 0.333
O 6c 0.132 0.722 0.556
Si has 4 O at 1.61–1.62 Å.

The relaxation of SiO2 on the coarser k-mesh, printed by the script:
step  energy/eV  volume/Å³  force/(eV/Å)  pressure/GPa  cycles
   1  -88.07695    113.867        0.0463        -0.839       9
   2  -88.09082    111.604        0.0394        -0.393      10
   3  -88.09409    109.808         0.026        -0.094      11
   4  -88.09419    110.044        0.0043         0.047      11

VASP's OSZICAR for SiO2, on the final 6×6×4 k-mesh:
       N       E                     dE             d eps       ncg     rms          rms(c)
DAV:   1    -0.881261373196E+02   -0.88126E+02   -0.13329E+00  2960   0.824E+00    0.309E+00
DAV:   2    -0.880983415840E+02    0.27796E-01   -0.99596E-02  3472   0.250E+00    0.250E+00
DAV:   3    -0.880947841022E+02    0.35575E-02   -0.27158E-02  3616   0.875E-01    0.635E-01
DAV:   4    -0.880943534854E+02    0.43062E-03   -0.31748E-03  3808   0.584E-01    0.208E-01
DAV:   5    -0.880942916375E+02    0.61848E-04   -0.31457E-04  3312   0.106E-01    0.732E-02
DAV:   6    -0.880943039136E+02   -0.12276E-04   -0.28413E-05  3408   0.326E-02    0.492E-02
DAV:   7    -0.880943063317E+02   -0.24180E-05   -0.53708E-06  2640   0.245E-02
   1 F= -.88094306E+02 E0= -.88094306E+02  d E =-.463339E-27

TiSe3, as DFT relaxed it:
P21/m; a 5.323, b 3.557, c 9.310, α 90.0, β 98.0, γ 90.0
Ti 2e 0.713 0.250 0.345
Se 2e 0.113 0.250 0.826
Se 2e 0.763 0.750 0.549
Se 2e 0.453 0.750 0.179
Ti has 8 Se at 2.59–2.85 Å; Se–Se contacts of 2.32 Å.

The relaxation of TiSe3 on the coarser k-mesh, printed by the script:
step   energy/eV  volume/Å³  force/(eV/Å)  pressure/GPa  cycles
   1  -122.45897     185.53         0.245        -0.228      11
   2  -122.48998    181.834        0.2568         0.059      10
   3  -122.53822    176.448        0.2315         0.311      10
   4  -122.57097    170.454        0.1362         0.565      11
   5  -122.58063    171.289         0.097         0.247      10
   6  -122.58195    171.191         0.024         0.017      12
   7  -122.58197    170.957        0.0361         0.031      12
   8  -122.58234    170.972        0.0052         0.084      11
   9  -122.44299    170.972        0.3211         0.234      11
  10  -122.44363     174.41        0.3271        -0.393      12
  11  -122.49559    174.254        0.2061         0.083      12
  12  -122.48953    174.335        0.1451         0.064      11
  13  -122.50036    174.261        0.1074         0.003      11
  14  -122.50224    174.558         0.012          0.07      11

VASP's OSZICAR for TiSe3, on the final 7×5×3 k-mesh:
       N       E                     dE             d eps       ncg     rms          rms(c)
DAV:   1    -0.123988482197E+03   -0.12399E+03   -0.36821E+00  5024   0.288E+01    0.679E+00
DAV:   2    -0.123861740559E+03    0.12674E+00   -0.53133E+00  4880   0.407E+01    0.980E+00
DAV:   3    -0.122463719753E+03    0.13980E+01   -0.26085E+00  5088   0.377E+01    0.158E+00
DAV:   4    -0.122498032520E+03   -0.34313E-01   -0.43048E-01  4840   0.421E+00    0.315E-01
DAV:   5    -0.122503560238E+03   -0.55277E-02   -0.25241E-02  4776   0.128E+00    0.352E-01
DAV:   6    -0.122502487675E+03    0.10726E-02   -0.74956E-03  5080   0.133E+00    0.104E-01
DAV:   7    -0.122502447334E+03    0.40341E-04   -0.13494E-03  4616   0.204E-01    0.109E-01
DAV:   8    -0.122502234461E+03    0.21287E-03   -0.50611E-04  4992   0.377E-01    0.150E-02
DAV:   9    -0.122502236915E+03   -0.24539E-05   -0.11009E-04  4476   0.604E-02    0.539E-03
DAV:  10    -0.122502237497E+03   -0.58187E-06   -0.54771E-06  2520   0.176E-02
   1 F= -.12250224E+03 E0= -.12250224E+03  d E =-.252823E-10

TiSe5, as DFT relaxed it:
Cmcm; a 3.566, b 13.488, c 12.169, α 90.0, β 90.0, γ 90.0
Ti 4c 0.500 0.182 0.250
Se 8f 0.500 0.284 0.063
Se 8f 0.000 0.069 0.154
Se 4c 0.000 0.325 0.250
Ti has 8 Se at 2.62–2.66 Å; Se–Se contacts of 2.33–2.53 Å.

The relaxation of TiSe5 on the coarser k-mesh, printed by the script:
step   energy/eV  volume/Å³  force/(eV/Å)  pressure/GPa  cycles
   1   -179.2037    308.606        0.1633        -0.927       8
   2  -179.23369    302.453        0.1708        -0.661      11
   3  -179.26991    295.053        0.0955        -0.269      10
   4  -179.27636    292.314        0.0054         0.105      10
   5   -179.1984    292.314        0.0874         0.115       9
   6  -179.19021    298.186        0.0835        -0.331      12
   7  -179.20161     292.63        0.0158         0.058      10

VASP's OSZICAR for TiSe5, on the final 7×4×2 k-mesh:
       N       E                     dE             d eps       ncg     rms          rms(c)
DAV:   1    -0.187468656775E+03   -0.18747E+03   -0.20562E+01  6464   0.815E+01    0.133E+01
DAV:   2    -0.180941173807E+03    0.65275E+01   -0.15168E+01  6688   0.535E+01    0.126E+01
DAV:   3    -0.179677571844E+03    0.12636E+01   -0.11300E+01  6680   0.578E+01    0.494E+00
DAV:   4    -0.179211274696E+03    0.46630E+00   -0.15915E+00  6216   0.975E+00    0.158E+00
DAV:   5    -0.179268279665E+03   -0.57005E-01   -0.10740E-01  5552   0.176E+00    0.180E+00
DAV:   6    -0.179200587001E+03    0.67693E-01   -0.11867E-01  6728   0.487E+00    0.326E-01
DAV:   7    -0.179203899129E+03   -0.33121E-02   -0.32767E-02  6600   0.160E+00    0.373E-01
DAV:   8    -0.179201991986E+03    0.19071E-02   -0.60659E-03  6432   0.126E+00    0.860E-02
DAV:   9    -0.179201615736E+03    0.37625E-03   -0.28389E-03  5824   0.271E-01    0.519E-02
DAV:  10    -0.179201645841E+03   -0.30105E-04   -0.40345E-04  5392   0.948E-02    0.485E-02
DAV:  11    -0.179201619738E+03    0.26103E-04   -0.53764E-05  5304   0.669E-02    0.273E-02
DAV:  12    -0.179201611239E+03    0.84992E-05   -0.81542E-05  5816   0.909E-02    0.560E-03
DAV:  13    -0.179201612643E+03   -0.14046E-05   -0.21848E-06  2160   0.255E-02
   1 F= -.17920161E+03 E0= -.17920161E+03  d E =-.412404E-08
